# Phonons of CaCl2 in DFT: CaAlSClO

Calculated with VASP (r²SCAN+rVV10) and phonopy.

## The displacements

| Run | Atom | Displacement (Å) | Energy above the undisplaced cell (meV) | Restoring force over displacement (eV/Å²) | Electronic steps |
| --- | --- | --- | --- | --- | --- |
| 1 | Cl 1 | 0.0000 0.0000 −0.0200 | 0.77 | 4.233 | 9 |
| 2 | Cl 1 | 0.0000 0.0177 −0.0094 | 0.64 | 3.447 | 9 |
| 3 | Cl 1 | 0.0178 0.0000 0.0092 | 0.86 | 4.107 | 9 |
| 4 | Cl 33 | 0.0000 0.0000 −0.0200 | 0.94 | 3.606 | 9 |
| 5 | Cl 33 | 0.0000 0.0177 −0.0094 | 1.23 | 5.705 | 9 |
| 6 | Cl 33 | 0.0178 0.0000 0.0092 | 0.67 | 3.089 | 9 |
| 7 | Ca 65 | 0.0000 0.0000 −0.0200 | 1.14 | 5.363 | 9 |
| 8 | Ca 65 | 0.0000 0.0177 −0.0094 | 1.21 | 5.079 | 9 |
| 9 | Ca 65 | 0.0178 0.0000 0.0092 | 0.82 | 4.663 | 9 |
| 10 | Cl 1 | 0.0000 0.0000 0.0200 | 0.95 | 4.229 | 9 |
| 11 | Cl 1 | 0.0000 −0.0177 0.0094 | 0.75 | 3.436 | 9 |
| 12 | Cl 1 | −0.0178 0.0000 −0.0092 | 0.82 | 4.166 | 9 |
| 13 | Cl 33 | 0.0000 0.0000 0.0200 | 0.54 | 3.710 | 9 |
| 14 | Cl 33 | 0.0000 −0.0177 0.0094 | 1.05 | 5.628 | 9 |
| 15 | Cl 33 | −0.0178 0.0000 −0.0092 | 0.59 | 3.125 | 9 |
| 16 | Ca 65 | 0.0000 0.0000 0.0200 | 1.01 | 5.317 | 9 |
| 17 | Ca 65 | 0.0000 −0.0177 0.0094 | 0.86 | 5.170 | 9 |
| 18 | Ca 65 | −0.0178 0.0000 −0.0092 | 1.07 | 4.622 | 9 |

## The run that the report quotes

```
DAV:   3    -0.100945781530E+04    0.89340E-02   -0.58465E-02  1552   0.913E-01    0.404E+00
DAV:   4    -0.100945125977E+04    0.65555E-02   -0.61478E-02  1552   0.523E-01    0.113E+00
DAV:   5    -0.100945216418E+04   -0.90441E-03   -0.78872E-03  1616   0.238E-01    0.173E-01
DAV:   6    -0.100945214267E+04    0.21517E-04   -0.21795E-04  1624   0.564E-02    0.111E-01
DAV:   7    -0.100945213697E+04    0.56988E-05   -0.15957E-04  1640   0.292E-02    0.343E-02
DAV:   8    -0.100945214727E+04   -0.10303E-04   -0.63482E-06   784   0.925E-03    0.769E-03
DAV:   9    -0.100945214765E+04   -0.38008E-06   -0.28542E-06   736   0.757E-03
   1 F= -.10094521E+04 E0= -.10094521E+04  d E =-.742491E-27
```

```
  FREE ENERGIE OF THE ION-ELECTRON SYSTEM (eV)
  ---------------------------------------------------
  free  energy   TOTEN  =     -1009.45214765 eV

  energy  without entropy=    -1009.45214765  energy(sigma->0) =    -1009.45214765
 POSITION                                       TOTAL-FORCE (eV/Angst)
 -----------------------------------------------------------------------------------
      9.95536      6.85572     -1.61541        -0.001481      0.004483     -0.014295
      3.32848      6.85572    -15.34854         0.001937      0.001315     -0.003751
      9.95536      6.85572     -8.48197         0.000164      0.001393     -0.001470
      3.32848      6.85572     -8.48197        -0.001151      0.000731     -0.005282
      6.64192     12.52152     -5.25116         0.000405     -0.001258      0.004805
      0.01504     12.52152    -18.98429         0.000420      0.000529      0.005451
      6.64192     12.52152    -12.11772         0.001025     -0.000382      0.004850
      0.01504     12.52152    -12.11772         0.001494     -0.001993      0.004482
     13.23873      6.06244     -5.04869        -0.001604     -0.001730     -0.001185
      6.61185      6.06244     -5.04869         0.000570     -0.001323     -0.003447
     13.23873      6.06244      1.81788        -0.009753     -0.006014     -0.022621
      6.61185      6.06244    -11.91526        -0.003810     -0.000770     -0.005295
      9.92529      0.39664     -1.81788        -0.000206      0.002219      0.002443
      3.29840      0.39664     -1.81788        -0.000598      0.000791      0.004903
      9.92529      0.39664     -8.68444        -0.001088      0.000279      0.005534
      3.29840      0.39664     -8.68444        -0.000993      0.001038      0.004729
      9.92529      6.06244     -5.25116        -0.000189     -0.002340      0.007905
      3.29840      6.06244     -5.25116         0.002164     -0.000857      0.003446
      9.92529      6.06244      1.61541         0.005623     -0.003477     -0.007164
      3.29840      6.06244    -12.11772        -0.002104     -0.001291      0.005224
     13.23873      0.39664     -1.61541        -0.001240      0.002142     -0.005824
      6.61185      0.39664     -1.61541        -0.000844      0.001112     -0.005225
     13.23873      0.39664      5.25116        -0.000667      0.000115     -0.003878
      6.61185      0.39664     -8.48197        -0.000880      0.000660     -0.004479
      6.64192      6.85572     -1.81788         0.002957      0.000612      0.003857
      0.01504      6.85572    -15.55101         0.001490      0.001301      0.008306
      6.64192      6.85572     -8.68444         0.000031      0.001254      0.005159
      0.01504      6.85572     -8.68444         0.006160      0.009003     -0.008889
      9.95536     12.52152     -5.04869         0.000025     -0.002633     -0.004166
      3.32848     12.52152     -5.04869         0.000552     -0.000431     -0.004698
      9.95536     12.52152    -11.91526         0.001154      0.000214     -0.004355
      3.32848     12.52152    -11.91526         0.000974     -0.000848     -0.004832
     10.97153      2.63727     -6.09958        -0.007392      0.000569      0.013522
      4.34464      2.63727     -6.09958        -0.007731      0.000620      0.010075
     10.97153      2.63727      0.76699        -0.004741      0.014204      0.001133
      4.34464      2.63727      0.76699        -0.008154      0.000589      0.010381
      7.65808      3.82181     -0.76699        -0.006604      0.000325     -0.013486
      1.03120      3.82181    -14.50012        -0.008021     -0.001607     -0.008851
      7.65808      3.82181     -7.63355        -0.008428     -0.001440     -0.009121
      1.03120      3.82181     -7.63355        -0.006250      0.000548     -0.017737
     12.22256     10.28089     -2.66629         0.007765     -0.002975      0.010213
      5.59568     10.28089     -2.66629         0.008294     -0.000994      0.010849
     12.22256     10.28089     -9.53286         0.008523      0.000865      0.011656
      5.59568     10.28089     -9.53286         0.007774     -0.000839      0.010853
      8.90912      9.09635     -4.20027         0.008761     -0.000558     -0.009968
      2.28224      9.09635     -4.20027         0.008759      0.001955     -0.010440
      8.90912      9.09635    -11.06684         0.006172      0.003654     -0.010201
      2.28224      9.09635    -11.06684         0.007248      0.000347     -0.010296
      8.90912     10.28089    -14.50012         0.008001     -0.001286     -0.010855
      2.28224     10.28089    -14.50012         0.007902     -0.000425     -0.010125
      8.90912     10.28089     -7.63355         0.007760     -0.000350     -0.010065
      2.28224     10.28089     -7.63355         0.007666     -0.000515     -0.010935
     12.22256      9.09635     -6.09958         0.007637     -0.000187      0.012106
      5.59568      9.09635     -6.09958         0.008276      0.000702      0.010634
     12.22256      9.09635      0.76699         0.008083      0.003993      0.007744
      5.59568      9.09635    -12.96614         0.007584      0.001087      0.010520
      7.65808      2.63727     -4.20027        -0.005982      0.002478     -0.009687
      1.03120      2.63727     -4.20027        -0.006110     -0.001050     -0.011078
      7.65808      2.63727    -11.06684        -0.009788     -0.000070     -0.010722
      1.03120      2.63727    -11.06684        -0.009957      0.002208     -0.009166
     10.97153      3.82181     -2.66629        -0.016024     -0.013153     -0.020753
      4.34464      3.82181     -2.66629        -0.006601     -0.001205      0.010937
     10.97153      3.82181     -9.53286        -0.007783     -0.001283      0.013787
      4.34464      3.82181     -9.53286        -0.008884     -0.000404      0.010670
     11.74541      5.01331     -0.33445         0.007019     -0.008729      0.110061
      5.11852      5.01331     -0.31445         0.005342     -0.008261      0.003307
     11.74541      5.01331     -7.18102         0.005918     -0.008067     -0.003430
      5.11852      5.01331     -7.18102         0.005967     -0.008345      0.003460
      8.43197      1.44577     -6.55211         0.005115      0.007896     -0.004386
      1.80508      1.44577     -6.55211         0.004780      0.007429      0.000362
      8.43197      1.44577      0.31445         0.009859      0.009972      0.000411
      1.80508      1.44577    -13.41868         0.006165      0.008280     -0.004717
     11.44868      7.90486     -3.74774        -0.006455      0.015130     -0.003707
      4.82180      7.90486     -3.74774        -0.007462      0.008431      0.002217
     11.44868      7.90486    -10.61430        -0.004701     -0.000593     -0.003815
      4.82180      7.90486    -10.61430        -0.003939      0.008250      0.002027
      8.13524     11.47239     -3.11883        -0.005587     -0.007160     -0.003165
      1.50836     11.47239    -16.85196        -0.005716     -0.010224     -0.002980
      8.13524     11.47239     -9.98539        -0.005585     -0.010448     -0.003205
      1.50836     11.47239     -9.98539        -0.005380     -0.007240     -0.002894
      8.13524      7.90486     -6.55211        -0.006127      0.008980     -0.005093
      1.50836      7.90486     -6.55211        -0.007813      0.005321      0.007749
      8.13524      7.90486    -13.41868        -0.004216      0.005993      0.005582
      1.50836      7.90486    -13.41868        -0.005440      0.008639     -0.005304
     11.44868     11.47239     -0.31445        -0.005430     -0.009047      0.003458
      4.82180     11.47239    -14.04759        -0.005739     -0.008709      0.002678
     11.44868     11.47239     -7.18102        -0.005849     -0.007811      0.003436
      4.82180     11.47239     -7.18102        -0.005572     -0.008381      0.002834
      8.43197      5.01331     -3.11883        -0.006061     -0.006502     -0.006077
      1.80508      5.01331     -3.11883        -0.000162     -0.006363     -0.008486
      8.43197      5.01331     -9.98539         0.010682     -0.006730     -0.008473
      1.80508      5.01331     -9.98539         0.013778     -0.009862     -0.006179
     11.74541      1.44577     -3.74774         0.008305     -0.002059     -0.001487
      5.11852      1.44577     -3.74774         0.004238      0.008299      0.003247
     11.74541      1.44577      3.11883         0.004902      0.013673     -0.001690
      5.11852      1.44577    -10.61430         0.006871      0.008589      0.002425
 -----------------------------------------------------------------------------------
    total drift:                               -0.000093     -0.000492     -0.001047
```

## Frequencies at the wave vectors that the supercell holds, in THz

(0.500, 0.000, 0.000): 1.64 1.64 1.80 1.80 2.40 2.40 2.49 2.49 2.58 2.58 2.63 2.63 2.79 2.79 2.88 2.88 3.07 3.07 3.58 3.58 3.70 3.70 3.87 3.87 4.39 4.39 4.47 4.47 4.50 4.50 4.65 4.65 4.79 4.79 4.83 4.83 5.14 5.14 5.26 5.26 5.31 5.31 5.45 5.45 5.75 5.75 5.86 5.86 6.00 6.00 6.06 6.06 6.16 6.16 6.54 6.54 6.71 6.71 6.86 6.86 6.94 6.94 7.13 7.13 7.45 7.45 7.49 7.49 8.21 8.21 8.31 8.31

(0.250, 0.500, 0.500): 2.03 2.03 2.03 2.03 2.28 2.28 2.28 2.28 2.72 2.72 2.72 2.72 3.02 3.02 3.02 3.02 3.22 3.22 3.22 3.22 3.66 3.66 3.66 3.66 4.13 4.13 4.13 4.13 4.43 4.43 4.43 4.43 4.77 4.77 4.77 4.77 5.11 5.11 5.11 5.11 5.46 5.46 5.46 5.46 5.70 5.70 5.70 5.70 6.08 6.08 6.08 6.08 6.47 6.47 6.47 6.47 6.89 6.89 6.89 6.89 7.18 7.18 7.18 7.18 7.37 7.37 7.37 7.37 8.26 8.26 8.26 8.26

Further known sources of error: the phonons' missing dipole–dipole term.
